# Powder patterns and thermal motion: Rb3SrCaCdCl9, polymorph S891

DFT here is VASP in r²SCAN+rVV10.

The nominal charges in Rb3SrCaCdCl9 are Rb +1, Sr +2, Ca +2, Cd +2 and Cl -1.

Conventional cell of polymorph S891 at 300 K, from DFT's static cell and the learned potential's expansion by zero-point and thermal motion together
| Space group | a (Å) | b | c | α (°) | β | γ |
| --- | --- | --- | --- | --- | --- | --- |
| P1 | 9.853 | 12.285 | 16.108 | 100.3 | 96.7 | 111.1 |

Its highest X-ray peaks from 2θ = 3.1° to 70°, simulated for a wavelength of 1.5406 Å and lines 0.12° wide, each given by the reflection that adds the most at its top, and how far the learned potential's own cell would shift that
| h k l | d (Å) | 2θ (°) | Peak's height (highest = 100) | Shift in 2θ (°) |
| --- | --- | --- | --- | --- |
| 2 1 −2 | 3.710 | 23.96 | 51 | 0.07 |
| 1 −4 2 | 3.008 | 29.68 | 55 | 0.12 |
| 1 −1 5 | 2.930 | 30.48 | 45 | 0.04 |
| 1 −4 3 | 2.851 | 31.35 | 100 | 0.12 |
| 1 2 −6 | 2.506 | 35.81 | 42 | 0.07 |
| 2 4 −2 | 2.114 | 42.74 | 37 | 0.16 |

Mean square displacements in S891 at 300 K, in the learned potential (Å²)
| Cl | Ca | Rb | Sr | Cd |
| --- | --- | --- | --- | --- |
| 0.0234 | 0.0185 | 0.0269 | 0.0225 | 0.0202 |

Limits and warnings
Texture, absorption, anomalous scattering and diffuse scattering are left out.
Neutrons are strongly absorbed by natural Cd, and that absorption is left out.
In S891 47% of the rms force at 600 K isn't harmonic, so its values at that temperature and above are rough.
No separate long-range electric term is added to the phonons, so the splitting of longitudinal from transverse optical modes is missing at Γ and rough near it.
